# A search for the whole electrode reaction for S53: NiH2BrN

Its self-consistent runs, the preliminary ones and those for corrections included. Energies and band edges depend on the cutoff and k-points, and different programs and functionals share no zero
| Program | Functional | Cutoff (eV) | Cell | Å³/atom | k-points | Energy (eV) | Pressure (GPa) | Largest force (eV/Å) |
| --- | --- | --- | --- | --- | --- | --- | --- | --- |
| VASP | r2scan+rvv10 (spin) | 500 | N4 | 22.291 | 15 | −36.05273 |  | 0.8849 |
| VASP | r2scan+rvv10 | 600 | N4 | 20.298 | 9 | −36.10098 | 0.019 | 0.0264 |
| VASP | r2scan+rvv10 | 600 | N4 | 20.020 | 9 | −36.10134 | 0.048 | 0.0305 |
| VASP | r2scan+rvv10 | 600 | N4 | 20.020 | 39 | −36.10165 | −0.016 | 0.0299 |
| VASP | r2scan+rvv10 (spin) | 500 | Ni1Br2 | 25.353 | 10 | −40.55010 |  | 0.0350 |
| VASP | r2scan+rvv10 (spin) | 600 | Ni1Br2 | 23.473 | 8 | −40.60236 | 0.033 | 0.0010 |
| VASP | r2scan+rvv10 (spin) | 600 | Ni1Br2 | 23.467 | 8 | −40.60229 | 0.014 | 0.0005 |
| VASP | r2scan+rvv10 | 500 | Ni1Br2 | 23.467 | 10 | −39.26828 |  | 0.2086 |
| VASP | r2scan+rvv10 (spin) | 500 | Ni1Br2 | 23.467 | 10 | −40.57282 |  | 0.0015 |
| VASP | r2scan+rvv10 (spin) | 500 | Ni2Br4 | 23.467 | 13 | −81.10075 |  | 0.0210 |
| VASP | r2scan+rvv10 (spin) | 500 | Ni2Br4 | 23.467 | 8 | −81.15532 |  | 0.0036 |
| VASP | r2scan+rvv10 (spin) | 500 | Ni1Br2 | 23.467 | 16 | −40.57291 |  | 0.0016 |
| VASP | r2scan+rvv10 (spin) | 500 | Ni2Br4 | 23.467 | 21 | −81.11106 |  | 0.0244 |
| VASP | r2scan+rvv10 (spin) | 500 | Ni1Br2 | 23.467 | 20 | −40.57288 |  | 0.0020 |
| VASP | r2scan+rvv10 (spin) | 600 | Ni2Br4 | 23.467 | 20 | −81.21481 | −0.038 | 0.0112 |
| VASP | r2scan+rvv10 (spin) | 500 | Ni1H6Br2N2 | 12.586 | 12 | −82.96161 |  | 0.0846 |
| VASP | r2scan+rvv10 (spin) | 600 | Ni1H6Br2N2 | 11.617 | 11 | −83.07777 | 0.025 | 0.0201 |
| VASP | r2scan+rvv10 | 500 | Ni1H6Br2N2 | 11.617 | 12 | −81.88574 |  | 0.7972 |
| VASP | r2scan+rvv10 (spin) | 500 | Ni1H6Br2N2 | 11.617 | 12 | −83.01580 |  | 0.0378 |
| VASP | r2scan+rvv10 (spin) | 500 | Ni2H12Br4N4 | 11.617 | 6 | −166.00905 |  | 0.0379 |
| VASP | r2scan+rvv10 (spin) | 500 | Ni2H12Br4N4 | 11.617 | 9 | −166.04426 |  | 0.0407 |
| VASP | r2scan+rvv10 (spin) | 500 | Ni1H6Br2N2 | 11.617 | 14 | −83.01471 |  | 0.0379 |
| VASP | r2scan+rvv10 (spin) | 600 | Ni2H12Br4N4 | 11.634 | 8 | −166.17239 | −0.006 | 0.0278 |
| VASP | r2scan+rvv10 (spin) | 600 | Ni1H6Br2N2 | 11.617 | 53 | −83.08082 | −0.097 | 0.0193 |
| VASP | r2scan+rvv10 (spin) | 600 | Ni2H12Br4N4 | 11.634 | 30 | −166.17573 | −0.202 | 0.0246 |
| VASP | r2scan+rvv10 (spin) | 500 | Li1H1 | 8.104 | 20 | −8.42751 |  | 0.0000 |
| VASP | r2scan+rvv10 | 600 | Li1H1 | 8.014 | 16 | −8.43561 | 0.008 | 0.0000 |
| VASP | r2scan+rvv10 | 600 | Li1H1 | 8.014 | 56 | −8.43626 | −0.307 | 0.0000 |
| VASP | r2scan+rvv10 (spin) | 500 | Li5Br2N1 | 17.456 | 12 | −64.35396 |  | 0.1242 |
| VASP | r2scan+rvv10 | 600 | Li5Br2N1 | 16.910 | 8 | −64.38999 | 0.020 | 0.0194 |
| VASP | r2scan+rvv10 | 600 | Li5Br2N1 | 16.910 | 30 | −64.39134 | 0.052 | 0.0146 |
| VASP | r2scan+rvv10 (spin) | 500 | Li8H2N2 | 9.508 | 14 | −62.87292 |  | 0.0283 |
| VASP | r2scan+rvv10 | 600 | Li8H2N2 | 9.532 | 8 | −62.91606 | −0.024 | 0.0086 |
| VASP | r2scan+rvv10 | 600 | Li8H2N2 | 9.532 | 36 | −62.91831 | −0.034 | 0.0080 |
| VASP | r2scan+rvv10 (spin) | 500 | Ni1 | 10.504 | 22 | −12.35566 |  | 0.0000 |
| VASP | r2scan+rvv10 (spin) | 600 | Ni1 | 10.388 | 72 | −12.38653 | 0.023 | 0.0000 |
| VASP | r2scan+rvv10 | 500 | Ni1 | 10.388 | 120 | −12.23446 |  | 0.0000 |
| VASP | r2scan+rvv10 (spin) | 500 | Ni1 | 10.388 | 120 | −12.35706 |  | 0.0000 |
| VASP | r2scan+rvv10 (spin) | 500 | Ni2 | 10.388 | 213 | −24.52268 |  | 0.0000 |
| VASP | r2scan+rvv10 (spin) | 500 | Ni1 | 10.388 | 145 | −12.35584 |  | 0.0000 |
| VASP | r2scan+rvv10 (spin) | 500 | Ni2 | 10.388 | 205 | −24.47784 |  | 0.0000 |
| VASP | r2scan+rvv10 (spin) | 500 | Ni4 | 10.388 | 105 | −48.94157 |  | 0.0000 |
| VASP | r2scan+rvv10 (spin) | 500 | Ni4 | 10.388 | 115 | −49.05571 |  | 0.3976 |
| VASP | r2scan+rvv10 (spin) | 600 | Ni1 | 10.388 | 328 | −12.38005 | 0.094 | 0.0000 |
